# More states and competing phases in DFT: Mg5Zn4O2F14

DFT here is VASP in r²SCAN+rVV10.

S496, as DFT relaxed it:
C2/m; a 38.483, b 3.074, c 4.527, α 90.0, β 94.1, γ 90.0
Mg 4i 0.060 0.000 0.537
Mg 4i 0.120 0.500 0.074
Mg 2b 0.000 0.500 0.000
Zn 4i 0.182 0.000 0.610
Zn 4i 0.237 0.000 0.227
O 4i 0.270 0.500 0.235
F 4i 0.300 0.000 0.700
F 4i 0.142 0.000 0.292
F 4i 0.023 0.000 0.217
F 4i 0.403 0.500 0.144
F 4i 0.157 0.500 0.793
F 4i 0.083 0.500 0.347
F 4i 0.463 0.000 0.274
Mg has 6 F at 1.96–1.99 Å; Zn has 4 or 5 O/F at 1.93–2.14 Å.

The relaxation of S496 on the coarser k-mesh, printed by the script:
step   energy/eV  volume/Å³  force/(eV/Å)  pressure/GPa  cycles
   1  -184.44232    267.735        0.1813         0.065      12
   2  -184.45005    267.113        0.0231        -0.048      13

VASP's OSZICAR for S496, on the final 8×5×2 k-mesh:
       N       E                     dE             d eps       ncg     rms          rms(c)
DAV:   1    -0.184496785272E+03   -0.18450E+03   -0.33696E+00 13552   0.170E+01    0.150E+00
DAV:   2    -0.184465107075E+03    0.31678E-01   -0.23749E-01 15560   0.556E+00    0.761E-01
DAV:   3    -0.184460087331E+03    0.50197E-02   -0.45932E-02 14448   0.442E+00    0.377E-01
DAV:   4    -0.184459327051E+03    0.76028E-03   -0.65619E-03 14984   0.208E+00    0.181E-01
DAV:   5    -0.184458633406E+03    0.69365E-03   -0.13053E-03 14592   0.113E+00    0.225E-02
DAV:   6    -0.184458634827E+03   -0.14213E-05   -0.28498E-04 16904   0.402E-01    0.156E-02
DAV:   7    -0.184458641805E+03   -0.69780E-05   -0.27787E-05  9936   0.587E-01
   1 F= -.18445864E+03 E0= -.18445864E+03  d E =-.488575E-19

S410, as DFT relaxed it:
P2/m; a 4.884, b 3.018, c 18.381, α 90.0, β 96.5, γ 90.0
Mg 2m 0.396 0.000 0.759
Mg 1d 0.500 0.000 0.000
Mg 2n 0.949 0.500 0.879
Zn 1h 0.500 0.500 0.500
Zn 1c 0.000 0.000 0.500
Zn 2n 0.839 0.500 0.636
O 2m 0.706 0.000 0.563
F 2n 0.187 0.500 0.568
F 2n 0.546 0.500 0.706
F 2m 0.745 0.000 0.827
F 2m 0.847 0.000 0.069
F 2m 0.953 0.000 0.307
F 2n 0.240 0.500 0.812
F 2n 0.661 0.500 0.948
Mg has 6 F at 1.98–2.00 Å; Zn has 6 O/F at 1.94–2.23 Å.

The relaxation of S410 on the coarser k-mesh, printed by the script:
step   energy/eV  volume/Å³  force/(eV/Å)  pressure/GPa  cycles
   1  -184.51562    270.004        0.2577         0.121      12
   2  -184.52771    269.188        0.0166         0.143      11

VASP's OSZICAR for S410, on the final 8×5×2 k-mesh:
       N       E                     dE             d eps       ncg     rms          rms(c)
DAV:   1    -0.184569784543E+03   -0.18457E+03   -0.33076E+00 10304   0.177E+01    0.139E+00
DAV:   2    -0.184549657716E+03    0.20127E-01   -0.23392E-01 12272   0.494E+00    0.759E-01
DAV:   3    -0.184544419764E+03    0.52380E-02   -0.51024E-02 10440   0.417E+00    0.363E-01
DAV:   4    -0.184543571479E+03    0.84828E-03   -0.74375E-03 11456   0.195E+00    0.194E-01
DAV:   5    -0.184542827053E+03    0.74443E-03   -0.15044E-03 11640   0.649E-01    0.349E-02
DAV:   6    -0.184542813749E+03    0.13304E-04   -0.16857E-04 11912   0.215E-01    0.163E-02
DAV:   7    -0.184542799756E+03    0.13993E-04   -0.35500E-05  9176   0.386E-01    0.836E-03
DAV:   8    -0.184542789180E+03    0.10576E-04   -0.19512E-05  6912   0.924E-02    0.568E-03
DAV:   9    -0.184542785735E+03    0.34449E-05   -0.39274E-05  8448   0.668E-02
   1 F= -.18454279E+03 E0= -.18454279E+03  d E =-.228953E-16

S345, as DFT relaxed it:
P1; a 3.062, b 4.801, c 18.664, α 82.8, β 86.9, γ 89.6
Mg 0.896 0.641 0.404
Mg 0.974 0.757 0.165
Mg 0.818 0.526 0.643
Mg 0.357 0.082 0.524
Mg 0.435 0.199 0.285
Zn 0.053 0.809 0.926
Zn 0.667 0.362 0.873
Zn 0.512 0.311 0.042
Zn 0.280 0.966 0.768
O 0.539 0.569 0.952
O 0.773 0.018 0.840
F 0.873 0.922 0.473
F 0.332 0.729 0.592
F 0.918 0.364 0.333
F 0.459 0.543 0.213
F 0.033 0.095 0.993
F 0.195 0.548 0.817
F 0.840 0.244 0.574
F 0.411 0.851 0.354
F 0.488 0.969 0.116
F 0.995 0.490 0.092
F 0.786 0.819 0.709
F 0.304 0.320 0.695
F 0.381 0.429 0.453
F 0.952 0.035 0.235
Mg has 6 F at 1.98–2.01 Å; Zn has 4 or 6 O/F at 1.85–2.12 Å.

The relaxation of S345 on the coarser k-mesh, printed by the script:
step   energy/eV  volume/Å³  force/(eV/Å)  pressure/GPa  cycles
   1  -184.60744    272.776        0.3268        -0.098      10
   2  -184.62131    271.852        0.0478        -0.025      13
   3  -184.62171    271.842        0.0117         0.052      12

VASP's OSZICAR for S345, on the final 8×5×2 k-mesh:
       N       E                     dE             d eps       ncg     rms          rms(c)
DAV:   1    -0.184657425519E+03   -0.18466E+03   -0.34336E+00 14696   0.189E+01    0.139E+00
DAV:   2    -0.184636994974E+03    0.20431E-01   -0.25307E-01 16904   0.988E+00    0.742E-01
DAV:   3    -0.184632290349E+03    0.47046E-02   -0.45304E-02 15832   0.595E+00    0.340E-01
DAV:   4    -0.184631732556E+03    0.55779E-03   -0.82027E-03 16032   0.259E+00    0.176E-01
DAV:   5    -0.184631176798E+03    0.55576E-03   -0.19327E-03 15680   0.124E+00    0.354E-02
DAV:   6    -0.184631094542E+03    0.82256E-04   -0.44080E-04 16896   0.591E-01    0.177E-02
DAV:   7    -0.184631072310E+03    0.22232E-04   -0.86320E-05 15296   0.559E-01    0.941E-03
DAV:   8    -0.184631056238E+03    0.16072E-04   -0.16014E-05  9488   0.282E-01    0.937E-03
DAV:   9    -0.184631055852E+03    0.38614E-06   -0.13055E-04 14504   0.131E-01    0.579E-03
DAV:  10    -0.184631059373E+03   -0.35213E-05   -0.15265E-05  7960   0.565E-02
   1 F= -.18463106E+03 E0= -.18463106E+03  d E =-.147849E-26

S343, as DFT relaxed it:
P1; a 3.108, b 4.707, c 38.117, α 90.3, β 90.0, γ 90.0
Mg 0.029 0.360 0.167
Mg 0.028 0.359 0.049
Mg 0.527 0.900 0.424
Mg 0.529 0.863 0.108
Mg 0.027 0.852 0.493
Mg 0.026 0.398 0.366
Mg 0.527 0.355 0.551
Mg 0.027 0.867 0.922
Mg 0.027 0.861 0.610
Mg 0.527 0.854 0.991
Zn 0.028 0.320 0.252
Zn 0.525 0.887 0.306
Zn 0.529 0.813 0.221
Zn 0.527 0.351 0.671
Zn 0.528 0.364 0.767
Zn 0.029 0.950 0.815
Zn 0.029 0.778 0.719
Zn 0.526 0.377 0.862
O 0.527 0.086 0.260
O 0.029 0.582 0.212
O 0.529 0.181 0.815
O 0.528 0.548 0.718
F 0.026 0.632 0.288
F 0.529 0.132 0.185
F 0.029 0.069 0.129
F 0.028 0.065 0.012
F 0.527 0.673 0.468
F 0.027 0.693 0.403
F 0.529 0.573 0.146
F 0.528 0.158 0.071
F 0.027 0.080 0.449
F 0.526 0.602 0.345
F 0.026 0.108 0.328
F 0.028 0.656 0.086
F 0.528 0.562 0.028
F 0.526 0.195 0.388
F 0.028 0.101 0.753
F 0.027 0.093 0.686
F 0.527 0.072 0.630
F 0.527 0.059 0.515
F 0.027 0.665 0.968
F 0.527 0.643 0.904
F 0.027 0.582 0.650
F 0.027 0.153 0.573
F 0.527 0.061 0.945
F 0.029 0.626 0.780
F 0.026 0.637 0.848
F 0.527 0.650 0.589
F 0.027 0.557 0.529
F 0.027 0.143 0.883
Mg has 6 O/F at 1.96–2.03 Å; Zn has 4 or 6 O/F at 1.89–2.08 Å.

The relaxation of S343 on the coarser k-mesh, printed by the script:
step   energy/eV  volume/Å³  force/(eV/Å)  pressure/GPa  cycles
   1  -369.00292    559.419        0.1336        -0.092      10
   2  -369.01851     557.53         0.026        -0.004      14

VASP's OSZICAR for S343, on the final 7×5×1 k-mesh:
       N       E                     dE             d eps       ncg     rms          rms(c)
DAV:   1    -0.369376159861E+03   -0.36938E+03   -0.92319E+00 13360   0.323E+01    0.353E+00
DAV:   2    -0.369036468807E+03    0.33969E+00   -0.15450E+00 12000   0.303E+01    0.992E-01
DAV:   3    -0.369038791102E+03   -0.23223E-02   -0.18649E-01 14980   0.592E+00    0.616E-01
DAV:   4    -0.369036989958E+03    0.18011E-02   -0.18482E-02 14300   0.237E+00    0.333E-01
DAV:   5    -0.369035664668E+03    0.13253E-02   -0.63486E-03 12610   0.122E+00    0.786E-02
DAV:   6    -0.369035567611E+03    0.97057E-04   -0.17979E-03 13100   0.755E-01    0.264E-02
DAV:   7    -0.369035550511E+03    0.17100E-04   -0.38353E-04 11180   0.293E-01    0.192E-02
DAV:   8    -0.369035518025E+03    0.32485E-04   -0.78295E-05  8920   0.157E-01    0.636E-03
DAV:   9    -0.369035492662E+03    0.25364E-04   -0.17126E-05  6710   0.960E-02    0.430E-03
DAV:  10    -0.369035473253E+03    0.19409E-04   -0.55534E-06  6110   0.885E-02    0.256E-03
DAV:  11    -0.369035472665E+03    0.58827E-06   -0.18418E-05  6290   0.683E-02
   1 F= -.36903547E+03 E0= -.36903547E+03  d E =-.425897E-16

S349, as DFT relaxed it:
P1; a 3.080, b 4.775, c 38.151, α 90.7, β 92.3, γ 90.0
Mg 0.972 0.344 0.164
Mg 0.913 0.333 0.048
Mg 0.096 0.900 0.418
Mg 0.443 0.840 0.106
Mg 0.629 0.847 0.486
Mg 0.568 0.395 0.360
Mg 0.157 0.355 0.544
Mg 0.850 0.892 0.922
Mg 0.686 0.863 0.602
Mg 0.384 0.824 0.990
Zn 0.522 0.312 0.265
Zn 0.037 0.853 0.297
Zn 0.503 0.857 0.225
Zn 0.215 0.360 0.662
Zn 0.261 0.305 0.748
Zn 0.790 0.874 0.801
Zn 0.744 0.802 0.716
Zn 0.321 0.387 0.862
O 0.015 0.105 0.251
O 0.526 0.686 0.273
O 0.765 0.070 0.755
O 0.240 0.566 0.708
F 0.057 0.597 0.339
F 0.483 0.154 0.187
F 0.955 0.032 0.130
F 0.896 0.024 0.013
F 0.117 0.672 0.461
F 0.991 0.642 0.201
F 0.461 0.535 0.141
F 0.425 0.146 0.072
F 0.608 0.077 0.443
F 0.585 0.691 0.396
F 0.547 0.130 0.319
F 0.930 0.647 0.082
F 0.402 0.520 0.024
F 0.078 0.191 0.382
F 0.280 0.619 0.782
F 0.724 0.109 0.681
F 0.196 0.065 0.624
F 0.140 0.051 0.508
F 0.871 0.655 0.964
F 0.339 0.689 0.900
F 0.704 0.576 0.640
F 0.669 0.160 0.567
F 0.363 0.064 0.947
F 0.809 0.596 0.840
F 0.301 0.092 0.823
F 0.175 0.660 0.580
F 0.646 0.548 0.521
F 0.832 0.180 0.886
Mg has 6 F at 1.96–2.01 Å; Zn has 3 to 6 O/F at 1.81–2.20 Å.

The relaxation of S349 on the coarser k-mesh, printed by the script:
step   energy/eV  volume/Å³  force/(eV/Å)  pressure/GPa  cycles
   1  -368.95571    562.619        0.1137        -0.051      11
   2  -368.96563    560.415        0.0818        -0.035      14
   3  -368.96515    559.869        0.0647         0.034      15
   4  -368.97134    560.568        0.0357         0.012      13

VASP's OSZICAR for S349, on the final 8×5×1 k-mesh:
       N       E                     dE             d eps       ncg     rms          rms(c)
DAV:   1    -0.369227262316E+03   -0.36923E+03   -0.81315E+00 15620   0.238E+01    0.298E+00
DAV:   2    -0.368999828395E+03    0.22743E+00   -0.95534E-01 14110   0.228E+01    0.101E+00
DAV:   3    -0.368995236079E+03    0.45923E-02   -0.11985E-01 17220   0.529E+00    0.591E-01
DAV:   4    -0.368993331632E+03    0.19044E-02   -0.16283E-02 17000   0.226E+00    0.260E-01
DAV:   5    -0.368992455074E+03    0.87656E-03   -0.51949E-03 14940   0.116E+00    0.609E-02
DAV:   6    -0.368992439998E+03    0.15076E-04   -0.13075E-03 14380   0.597E-01    0.259E-02
DAV:   7    -0.368992427808E+03    0.12191E-04   -0.24505E-04 13050   0.296E-01    0.132E-02
DAV:   8    -0.368992407096E+03    0.20711E-04   -0.69249E-05 10200   0.123E-01    0.638E-03
DAV:   9    -0.368992376648E+03    0.30448E-04   -0.70538E-06  7320   0.110E-01    0.323E-03
DAV:  10    -0.368992361335E+03    0.15314E-04   -0.39752E-06  7390   0.786E-02    0.231E-03
DAV:  11    -0.368992362878E+03   -0.15432E-05   -0.21446E-05  7010   0.544E-02
   1 F= -.36899236E+03 E0= -.36899236E+03  d E =-.538156E-21
